# A search for the first reaction for S17: YMnCNO3

Its self-consistent runs, the preliminary ones and those for corrections included. Energies and band edges depend on the cutoff and k-points, and different programs and functionals share no zero
| Program | Functional | Cutoff (eV) | Cell | Å³/atom | k-points | Energy (eV) | Pressure (GPa) | Largest force (eV/Å) |
| --- | --- | --- | --- | --- | --- | --- | --- | --- |
| VASP | r2scan+rvv10 (spin) | 500 | N4 | 22.291 | 15 | −36.05273 |  | 0.8849 |
| VASP | r2scan+rvv10 | 600 | N4 | 20.298 | 9 | −36.10098 | 0.019 | 0.0264 |
| VASP | r2scan+rvv10 | 600 | N4 | 20.020 | 9 | −36.10134 | 0.048 | 0.0305 |
| VASP | r2scan+rvv10 | 600 | N4 | 20.020 | 39 | −36.10165 | −0.016 | 0.0299 |
| VASP | r2scan+rvv10 (spin) | 500 | Y2Mn2O6 | 12.485 | 10 | −137.46508 |  | 0.0338 |
| VASP | r2scan+rvv10 (spin) | 600 | Y2Mn2O6 | 12.420 | 14 | −137.48269 | 0.006 | 0.0021 |
| VASP | r2scan+rvv10 (spin) | 500 | Y2Mn2O6 | 12.420 | 20 | −137.47040 |  | 0.0016 |
| VASP | r2scan+rvv10 (spin) | 500 | Y2Mn2O6 | 12.420 | 20 | −137.46937 |  | 0.0035 |
| VASP | r2scan+rvv10 (spin) | 500 | Y4Mn4O12 | 12.420 | 26 | −275.03192 |  | 0.0662 |
| VASP | r2scan+rvv10 (spin) | 600 | Y4Mn4O12 | 12.420 | 24 | −275.06579 | −1.036 | 0.0686 |
| VASP | r2scan+rvv10 (spin) | 500 | Mn16O24 | 10.415 | 4 | −453.12808 |  | 4.1524 |
| VASP | r2scan+rvv10 (spin) | 600 | Mn16O24 | 10.373 | 4 | −480.54114 | −0.032 | 0.0268 |
| VASP | r2scan+rvv10 (spin) | 500 | Mn16O24 | 10.373 | 7 | −478.94513 |  | 0.3859 |
| VASP | r2scan+rvv10 (spin) | 500 | Mn16O24 | 10.373 | 7 | −480.37060 |  | 0.0351 |
| VASP | r2scan+rvv10 (spin) | 500 | Mn16O24 | 10.373 | 14 | −479.34909 |  | 0.3764 |
| VASP | r2scan+rvv10 (spin) | 600 | Mn16O24 | 10.336 | 10 | −479.96024 | 0.020 | 0.0298 |
| VASP | r2scan+rvv10 (spin) | 600 | Mn16O24 | 10.373 | 11 | −480.52869 | −0.057 | 0.0256 |
| VASP | r2scan+rvv10 (spin) | 600 | Mn16O24 | 10.336 | 21 | −479.96026 | 0.036 | 0.0289 |
| VASP | r2scan+rvv10 (spin) | 500 | Y12C6O30 | 12.148 | 4 | −623.73055 |  | 0.2732 |
| VASP | r2scan+rvv10 | 600 | Y12C6O30 | 12.010 | 4 | −623.84258 | 0.033 | 0.0328 |
| VASP | r2scan+rvv10 | 600 | Y12C6O30 | 12.010 | 14 | −623.84400 | 0.036 | 0.0332 |
| VASP | r2scan+rvv10 (spin) | 500 | Y4C2N4O4 | 13.938 | 10 | −193.19170 |  | 0.2455 |
| VASP | r2scan+rvv10 | 600 | Y4C2N4O4 | 13.799 | 5 | −193.21413 | 0.102 | 0.0046 |
| VASP | r2scan+rvv10 | 600 | Y4C2N4O4 | 13.799 | 20 | −193.21730 | 0.094 | 0.0064 |
| VASP | r2scan+rvv10 | 600 | O1H2 | 650.000 | 1 | −15.06425 | −0.002 | 0.0013 |
| VASP | r2scan+rvv10 | 600 | O1H2 | 650.000 | 1 | −15.06427 | −0.002 | 0.0012 |
| VASP | r2scan+rvv10 (spin) | 500 | H24O12 | 7.553 | 6 | −189.25167 |  | 0.1471 |
| VASP | r2scan+rvv10 | 600 | H24O12 | 7.623 | 6 | −189.36414 | 0.038 | 0.0126 |
| VASP | r2scan+rvv10 | 600 | H24O12 | 7.623 | 16 | −189.36403 | −0.232 | 0.0126 |
| VASP | r2scan+rvv10 (spin) | 500 | H24O12 | 7.799 | 6 | −189.14530 |  | 0.1302 |
| VASP | r2scan+rvv10 | 600 | H24O12 | 7.701 | 6 | −189.29033 | 0.054 | 0.0072 |
| VASP | r2scan+rvv10 | 600 | H24O12 | 7.701 | 18 | −189.29000 | −0.189 | 0.0077 |
| VASP | r2scan+rvv10 (spin) | 500 | H8O4 | 6.227 | 12 | −63.04217 |  | 0.1829 |
| VASP | r2scan+rvv10 | 600 | H8O4 | 6.065 | 12 | −63.09342 | 0.128 | 0.0228 |
| VASP | r2scan+rvv10 | 600 | H8O4 | 6.065 | 40 | −63.09322 | −0.156 | 0.0229 |
| VASP | r2scan+rvv10 (spin) | 500 | Mn6O8 | 11.164 | 8 | −171.78657 |  | 0.0314 |
| VASP | r2scan+rvv10 (spin) | 600 | Mn6O8 | 11.203 | 8 | −171.84262 | −0.046 | 0.0088 |
| VASP | r2scan+rvv10 (spin) | 600 | Mn6O8 | 11.203 | 21 | −171.84262 | −0.049 | 0.0092 |
| VASP | r2scan+rvv10 (spin) | 500 | Mn6O8 | 11.203 | 12 | −172.09122 |  | 0.2442 |
| VASP | r2scan+rvv10 (spin) | 500 | Mn6O8 | 11.203 | 12 | −171.78898 |  | 0.0216 |
| VASP | r2scan+rvv10 (spin) | 500 | Mn6O8 | 11.203 | 12 | −172.17910 |  | 0.1269 |
| VASP | r2scan+rvv10 (spin) | 500 | Mn6O8 | 11.203 | 18 | −172.27445 |  | 0.2002 |
| VASP | r2scan+rvv10 (spin) | 600 | Mn6O8 | 11.008 | 8 | −172.36942 | 0.027 | 0.0119 |
| VASP | r2scan+rvv10 (spin) | 500 | N24C12H24 | 8.917 | 6 | −429.16359 |  | 0.1954 |
| VASP | r2scan+rvv10 | 600 | N24C12H24 | 8.282 | 6 | −429.61122 | 0.008 | 0.0206 |
| VASP | r2scan+rvv10 | 600 | N24C12H24 | 8.282 | 18 | −429.61181 | −0.232 | 0.0204 |
| VASP | r2scan+rvv10 (spin) | 500 | Y2H2O4 | 11.073 | 22 | −93.31260 |  | 0.1841 |
| VASP | r2scan+rvv10 | 600 | Y2H2O4 | 10.925 | 14 | −93.32752 | 0.071 | 0.0159 |
| VASP | r2scan+rvv10 | 600 | Y2H2O4 | 10.925 | 70 | −93.32782 | 0.073 | 0.0163 |
| VASP | r2scan+rvv10 (spin) | 500 | Mn2C2N4 | 11.329 | 14 | −90.28684 |  | 0.1658 |
| VASP | r2scan+rvv10 (spin) | 600 | Mn2C2N4 | 11.425 | 14 | −90.33160 | −0.067 | 0.0007 |
| VASP | r2scan+rvv10 (spin) | 600 | Mn2C2N4 | 11.425 | 42 | −90.33407 | −0.075 | 0.0066 |
| VASP | r2scan+rvv10 (spin) | 500 | Mn2C2N4 | 11.425 | 16 | −90.51616 |  | 0.2350 |
| VASP | r2scan+rvv10 (spin) | 500 | Mn2C2N4 | 11.425 | 16 | −90.29184 |  | 0.0428 |
| VASP | r2scan+rvv10 (spin) | 500 | Mn4C4N8 | 11.425 | 22 | −180.76461 |  | 0.0428 |
| VASP | r2scan+rvv10 (spin) | 500 | Mn2C2N4 | 11.425 | 18 | −90.29085 |  | 0.0433 |
| VASP | r2scan+rvv10 (spin) | 500 | Mn4C4N8 | 11.425 | 22 | −180.99130 |  | 0.1613 |
| VASP | r2scan+rvv10 (spin) | 600 | Mn2C2N4 | 11.187 | 10 | −90.57082 | −0.209 | 0.0331 |
| VASP | r2scan+rvv10 (spin) | 600 | Mn2C2N4 | 11.187 | 36 | −90.57318 | −0.226 | 0.0349 |
| VASP | r2scan+rvv10 (spin) | 500 | Y4Mn4O14 | 11.030 | 4 | −291.60888 |  | 0.0037 |
| VASP | r2scan+rvv10 (spin) | 600 | Y4Mn4O14 | 10.956 | 3 | −291.67007 | 0.075 | 0.0036 |
| VASP | r2scan+rvv10 | 500 | Y4Mn4O14 | 10.956 | 3 | −282.15438 |  | 0.6124 |
| VASP | r2scan+rvv10 (spin) | 500 | Y4Mn4O14 | 10.956 | 3 | −291.60448 |  | 0.0186 |
| VASP | r2scan+rvv10 (spin) | 500 | Y4Mn4O14 | 10.956 | 5 | −291.57871 |  | 0.0346 |
| VASP | r2scan+rvv10 (spin) | 600 | Y4Mn4O14 | 10.956 | 10 | −291.67356 | 0.089 | 0.0053 |
| VASP | r2scan+rvv10 (spin) | 500 | Mn1H1N1O1 | 8.767 | 28 | −38.54319 |  | 0.1373 |
| VASP | r2scan+rvv10 (spin) | 600 | Mn1H1N1O1 | 8.678 | 16 | −38.56204 | −0.045 | 0.0124 |
| VASP | r2scan+rvv10 | 500 | Mn1H1N1O1 | 8.678 | 16 | −36.42349 |  | 0.9588 |
| VASP | r2scan+rvv10 (spin) | 500 | Mn1H1N1O1 | 8.678 | 16 | −38.54263 |  | 0.0426 |
| VASP | r2scan+rvv10 (spin) | 500 | Mn2H2N2O2 | 8.678 | 20 | −77.04350 |  | 0.1669 |
| VASP | r2scan+rvv10 (spin) | 500 | Mn2H2N2O2 | 8.678 | 16 | −77.09170 |  | 0.0547 |
| VASP | r2scan+rvv10 (spin) | 500 | Mn1H1N1O1 | 8.678 | 28 | −38.54466 |  | 0.0420 |
| VASP | r2scan+rvv10 (spin) | 500 | Mn2H2N2O2 | 8.678 | 31 | −77.05142 |  | 0.1735 |
| VASP | r2scan+rvv10 (spin) | 500 | Mn1H1N1O1 | 8.678 | 28 | −38.54526 |  | 0.0414 |
| VASP | r2scan+rvv10 (spin) | 500 | Mn4H4N4O4 | 8.679 | 8 | −154.18086 |  | 0.0592 |
| VASP | r2scan+rvv10 (spin) | 600 | Mn1H1N1O1 | 8.678 | 58 | −38.56415 | −0.078 | 0.0088 |
